# Thermal expansion and heat capacity: MgHg2B12O21, polymorph S8

The nominal charges in MgHg2B12O21 are Mg +2, Hg +2, B +3 and O -2.

Thermal expansion and heat capacity of polymorph S8, from harmonic phonons in the learned potential
| At 300 K | Value | Error bar | The bar covers |
| --- | --- | --- | --- |
| Volume expansion, first order (10⁻⁶/K) | 46.8 | ±13.1 | supercell, mesh and strain |
| Grüneisen parameter, αBV/Cv | 0.96 | ±0.27 | supercell, mesh and strain |
| Cp (J/(K mol of atoms)) | 13.62 | ±0.16 | supercell, mesh and strain; the expansion's bar |
| Vibrational entropy (J/(K mol of atoms)) | 14.00 | ±0.01 | supercell, mesh and strain |
| Static bulk modulus (GPa) | 42.2 | ±0.1 | supercell, mesh and strain |
| Cp (J/(g K)) | 0.550 | ±0.006 | supercell, mesh and strain; the expansion's bar |
| Debye temperature of the hot limit, from the mean square frequency (K) | 1468 | not calculated | nothing |

Linear expansion of S8 at 300 K, to first order (10⁻⁶/K)
| Run | Along a | Along b | Along c | Least principal value | Middle | Greatest |
| --- | --- | --- | --- | --- | --- | --- |
| Main | −18.4 | −9.6 | 51.8 | −25.8 | −6.8 | 79.3 |
| Repeated with other settings | −11.9 | −5.9 | 38.8 | −16.1 | −4.7 | 54.5 |

Against temperature
| T (K) | Volume expansion, first order (10⁻⁶/K) | Volume expansion, quasi-harmonic over volume (10⁻⁶/K) | Cp, first order (J/(g K)) | Bulk modulus, quasi-harmonic over volume (GPa) |
| --- | --- | --- | --- | --- |
| 100 | 37.4 | none | 0.218 | none |
| 200 | 44.0 | none | 0.401 | none |
| 300 | 46.8 | none | 0.550 | none |
| 400 | 48.5 | none | 0.666 | none |

Sources of the error bar on the first-order volume expansion of S8, added in quadrature
| Source | Arithmetic | Change (10⁻⁶/K) |
| --- | --- | --- |
| supercell, mesh and strain | 33.64 − 46.76 | −13.12 |

Limits and warnings
No bar covers anharmonicity beyond the quasi-harmonic level or the functional's error.
For S8 the route over volume gave too little to compare with, so the expansion's bar lacks the two theories' difference, which may be its largest part.
With the force constants interpolated between the supercell's own wave vectors, S8 has imaginary modes down to 0.10i THz, which are left out of any sum that meets them. At q = (−1/18, −1/18, −1/18) in the conventional cell's reciprocal axes, interpolation gives 0.10i THz, and a supercell that holds that wave vector gives 0.27 THz. So that mode is an artefact of the interpolation.
For Hg in S8 60% of the rms force isn't harmonic at 600 K, so that element's motion is rough from there.
No separate long-range electric term is added to the phonons, so the splitting of longitudinal from transverse optical modes is missing at Γ and rough near it.
Values above room temperature assume that the phase survives.

Wall time and hardware
The relaxation and the phonons at rest, under strain and at each volume, with their tests, in the learned potential, for S8 (36 atoms in the cell): 201 s on one H100 and 20 CPU cores, both shared with up to five other calculations.
